# A search for the first reaction for S2: ErAs3O9

Its self-consistent runs, the preliminary ones and those for corrections included. Energies and band edges depend on the cutoff and k-points, and different programs and functionals share no zero
| Program | Functional | Cutoff (eV) | Cell | Å³/atom | k-points | Energy (eV) | Pressure (GPa) | Largest force (eV/Å) |
| --- | --- | --- | --- | --- | --- | --- | --- | --- |
| VASP | r2scan+rvv10 (spin) | 500 | As8O20 | 12.287 | 9 | −264.60249 |  | 0.0824 |
| VASP | r2scan+rvv10 | 600 | As8O20 | 12.138 | 6 | −264.63258 | −0.054 | 0.0322 |
| VASP | r2scan+rvv10 | 600 | As8O20 | 12.138 | 18 | −264.64078 | −0.045 | 0.0331 |
| VASP | r2scan+rvv10 (spin, 4f in the core) | 500 | Er2As2O8 | 12.832 | 9 | −174.24599 |  | 0.4614 |
| VASP | r2scan+rvv10 (4f in the core) | 600 | Er2As2O8 | 12.645 | 6 | −174.27103 | 0.006 | 0.0028 |
| VASP | r2scan+rvv10 (4f in the core) | 600 | Er2As2O8 | 12.645 | 18 | −174.27216 | 0.001 | 0.0043 |
| VASP | r2scan+rvv10 (spin) | 500 | Cd4O3 | 14.316 | 10 | −103.76942 |  | 0.3013 |
| VASP | r2scan+rvv10 | 600 | Cd4O3 | 14.273 | 14 | −103.75525 | 0.003 | 0.0212 |
| VASP | r2scan+rvv10 (spin) | 500 | Cd4O3 | 14.273 | 30 | −103.76773 |  | 0.1494 |
| VASP | r2scan+rvv10 | 500 | Cd4O3 | 14.273 | 30 | −103.76773 |  | 0.1501 |
| VASP | r2scan+rvv10 | 600 | Cd4O3 | 14.273 | 49 | −103.74100 | 0.069 | 0.0510 |
| VASP | r2scan+rvv10 (spin) | 500 | Cd4O8 | 12.455 | 6 | −133.71886 |  | 0.4329 |
| VASP | r2scan+rvv10 | 600 | Cd4O8 | 12.361 | 4 | −133.73684 | 0.051 | 0.0102 |
| VASP | r2scan+rvv10 | 600 | Cd4O8 | 12.361 | 15 | −133.73647 | 0.035 | 0.0139 |
| VASP | r2scan+rvv10 (spin) | 500 | Cd1O1 | 13.003 | 16 | −28.12849 |  | 0.0000 |
| VASP | r2scan+rvv10 | 600 | Cd1O1 | 12.897 | 35 | −28.12960 | −0.056 | 0.0000 |
| VASP | r2scan+rvv10 (spin) | 500 | Cd1O1 | 12.897 | 29 | −28.13166 |  | 0.0000 |
| VASP | r2scan+rvv10 | 500 | Cd1O1 | 12.897 | 29 | −28.13166 |  | 0.0000 |
| VASP | r2scan+rvv10 | 600 | Cd1O1 | 12.897 | 145 | −28.12978 | −0.031 | 0.0000 |
| VASP | r2scan+rvv10 (spin) | 500 | Cd2O2 | 15.252 | 18 | −55.95037 |  | 0.0139 |
| VASP | r2scan+rvv10 | 600 | Cd2O2 | 15.161 | 18 | −55.95677 | −0.025 | 0.0084 |
| VASP | r2scan+rvv10 | 600 | Cd2O2 | 15.161 | 76 | −55.96323 | −0.005 | 0.0090 |
| VASP | r2scan+rvv10 (spin) | 500 | Cd8O8 | 15.292 | 11 | −223.80362 |  | 0.0212 |
| VASP | r2scan+rvv10 | 600 | Cd8O8 | 15.157 | 14 | −223.84533 | 0.010 | 0.0122 |
| VASP | r2scan+rvv10 | 600 | Cd8O8 | 15.157 | 36 | −223.85314 | 0.025 | 0.0117 |
| VASP | r2scan+rvv10 | 600 | Cd8O8 | 15.157 | 30 | −223.85307 | 0.026 | 0.0118 |
| VASP | r2scan+rvv10 (spin) | 500 | Cd1As2O6 | 11.074 | 13 | −96.12281 |  | 0.0463 |
| VASP | r2scan+rvv10 | 600 | Cd1As2O6 | 10.980 | 13 | −96.13071 | 0.014 | 0.0060 |
| VASP | r2scan+rvv10 | 600 | Cd1As2O6 | 10.980 | 34 | −96.13160 | 0.015 | 0.0067 |
| VASP | r2scan+rvv10 (spin, 4f in the core) | 500 | Er2As2O8 | 11.461 | 8 | −174.32654 |  | 0.4722 |
| VASP | r2scan+rvv10 (4f in the core) | 600 | Er2As2O8 | 11.257 | 8 | −174.37493 | −0.053 | 0.0368 |
| VASP | r2scan+rvv10 (4f in the core) | 600 | Er2As2O8 | 11.257 | 26 | −174.37508 | −0.064 | 0.0360 |
